# A search for the whole electrode reaction for F1-1: Er3Bi8Sb

Its self-consistent runs, the preliminary ones and those for corrections included. Energies and band edges depend on the cutoff and k-points, and different programs and functionals share no zero
| Program | Functional | Cutoff (eV) | Cell | Å³/atom | k-points | Energy (eV) | Pressure (GPa) | Largest force (eV/Å) |
| --- | --- | --- | --- | --- | --- | --- | --- | --- |
| VASP | r2scan+rvv10 (spin, 4f in the core) | 500 | Bi2Er3Sb1 | 29.958 | 7 | −249.05694 |  | 0.0378 |
| VASP | r2scan+rvv10 (4f in the core) | 600 | Bi2Er3Sb1 | 29.609 | 10 | −248.98572 | −0.036 | 0.0053 |
| VASP | r2scan+rvv10 (spin, 4f in the core) | 500 | Bi2Er3Sb1 | 29.609 | 19 | −248.99784 |  | 0.0073 |
| VASP | r2scan+rvv10 (4f in the core) | 500 | Bi2Er3Sb1 | 29.609 | 19 | −248.99785 |  | 0.0073 |
| VASP | r2scan+rvv10 (4f in the core) | 600 | Bi2Er3Sb1 | 29.609 | 31 | −248.99803 | −0.026 | 0.0020 |
| VASP | r2scan+rvv10 (spin, 4f in the core) | 500 | Er1Bi1 | 30.488 | 8 | −93.61970 |  | 0.0000 |
| VASP | r2scan+rvv10 (4f in the core) | 600 | Er1Bi1 | 30.141 | 20 | −93.66383 | −0.021 | 0.0000 |
| VASP | r2scan+rvv10 (spin, 4f in the core) | 500 | Er1Bi1 | 30.141 | 35 | −93.65984 |  | 0.0000 |
| VASP | r2scan+rvv10 (4f in the core) | 500 | Er1Bi1 | 30.141 | 35 | −93.65984 |  | 0.0000 |
| VASP | r2scan+rvv10 (4f in the core) | 600 | Er1Bi1 | 30.141 | 72 | −93.66587 | −0.040 | 0.0000 |
| VASP | r2scan+rvv10 (spin, 4f in the core) | 500 | Er5Sb4Bi1 | 29.444 | 5 | −340.25155 |  | 0.0893 |
| VASP | r2scan+rvv10 (4f in the core) | 600 | Er5Sb4Bi1 | 28.896 | 5 | −340.28909 | 0.014 | 0.0176 |
| VASP | r2scan+rvv10 (spin, 4f in the core) | 500 | Er5Sb4Bi1 | 28.896 | 14 | −340.37995 |  | 0.0302 |
| VASP | r2scan+rvv10 (4f in the core) | 500 | Er5Sb4Bi1 | 28.896 | 14 | −340.37995 |  | 0.0311 |
| VASP | r2scan+rvv10 (4f in the core) | 600 | Er5Sb4Bi1 | 28.896 | 24 | −340.35257 | −0.043 | 0.0106 |
| VASP | r2scan+rvv10 (spin, 4f in the core) | 500 | Bi1Er3Sb2 | 29.564 | 7 | −217.06347 |  | 0.0416 |
| VASP | r2scan+rvv10 (4f in the core) | 600 | Bi1Er3Sb2 | 29.068 | 10 | −216.99474 | 0.002 | 0.0042 |
| VASP | r2scan+rvv10 (spin, 4f in the core) | 500 | Bi1Er3Sb2 | 29.068 | 19 | −217.00798 |  | 0.0073 |
| VASP | r2scan+rvv10 (4f in the core) | 500 | Bi1Er3Sb2 | 29.068 | 19 | −217.00798 |  | 0.0074 |
| VASP | r2scan+rvv10 (4f in the core) | 600 | Bi1Er3Sb2 | 29.068 | 31 | −217.00690 | 0.011 | 0.0025 |
| VASP | r2scan+rvv10 (spin, 4f in the core) | 500 | Sb5Bi1Er6 | 29.317 | 9 | −402.10386 |  | 0.0382 |
| VASP | r2scan+rvv10 (4f in the core) | 600 | Sb5Bi1Er6 | 28.767 | 10 | −402.07844 | 0.006 | 0.0062 |
| VASP | r2scan+rvv10 (spin, 4f in the core) | 500 | Sb5Bi1Er6 | 28.767 | 30 | −402.00353 |  | 0.0051 |
| VASP | r2scan+rvv10 (4f in the core) | 500 | Sb5Bi1Er6 | 28.767 | 30 | −402.00353 |  | 0.0047 |
| VASP | r2scan+rvv10 (4f in the core) | 600 | Sb5Bi1Er6 | 28.767 | 46 | −402.02012 | 0.119 | 0.0071 |
| VASP | r2scan+rvv10 (spin) | 500 | Li3Bi1 | 18.722 | 8 | −72.46453 |  | 0.0000 |
| VASP | r2scan+rvv10 | 600 | Li3Bi1 | 18.635 | 8 | −72.48126 | −0.002 | 0.0000 |
| VASP | r2scan+rvv10 | 600 | Li3Bi1 | 18.635 | 20 | −72.55106 | −0.133 | 0.0000 |
| VASP | r2scan+rvv10 (spin, 4f in the core) | 500 | Er10Sb6 | 26.388 | 4 | −505.27345 |  | 0.0451 |
| VASP | r2scan+rvv10 (spin, 4f in the core) | 600 | Er10Sb6 | 26.184 | 9 | −505.45551 | −0.067 | 0.0029 |
| VASP | r2scan+rvv10 (4f in the core) | 500 | Er10Sb6 | 26.184 | 12 | −505.38985 |  | 0.0301 |
| VASP | r2scan+rvv10 (spin, 4f in the core) | 500 | Er10Sb6 | 26.184 | 12 | −505.43791 |  | 0.0325 |
| VASP | r2scan+rvv10 (spin, 4f in the core) | 600 | Er10Sb6 | 26.184 | 20 | −505.45356 | −0.064 | 0.0153 |
| VASP | r2scan+rvv10 (spin, 4f in the core) | 500 | Li3Er1Bi2 | 22.413 | 9 | −166.18164 |  | 0.0522 |
| VASP | r2scan+rvv10 (4f in the core) | 600 | Li3Er1Bi2 | 22.075 | 12 | −166.26367 | −0.055 | 0.0136 |
| VASP | r2scan+rvv10 (4f in the core) | 600 | Li3Er1Bi2 | 22.075 | 54 | −166.29677 | −0.134 | 0.0246 |
| VASP | r2scan+rvv10 (spin, 4f in the core) | 500 | Li3Er1Sb2 | 20.881 | 9 | −102.10158 |  | 0.0450 |
| VASP | r2scan+rvv10 (4f in the core) | 600 | Li3Er1Sb2 | 20.809 | 9 | −102.12345 | 0.006 | 0.0061 |
| VASP | r2scan+rvv10 (4f in the core) | 600 | Li3Er1Sb2 | 20.809 | 38 | −102.19438 | −0.175 | 0.0123 |
| VASP | r2scan+rvv10 (4f in the core) | 600 | Li3Er1Sb2 | 20.809 | 54 | −102.19428 | −0.180 | 0.0141 |
| VASP | r2scan+rvv10 (spin, 4f in the core) | 500 | Er2 | 31.265 | 15 | −67.34794 |  | 0.0000 |
| VASP | r2scan+rvv10 (spin, 4f in the core) | 600 | Er2 | 30.811 | 40 | −67.36826 | −0.085 | 0.0000 |
| VASP | r2scan+rvv10 (4f in the core) | 500 | Er2 | 30.811 | 64 | −67.31097 |  | 0.0000 |
| VASP | r2scan+rvv10 (spin, 4f in the core) | 500 | Er2 | 30.811 | 64 | −67.36670 |  | 0.0000 |
| VASP | r2scan+rvv10 (spin, 4f in the core) | 500 | Er2 | 30.811 | 64 | −67.31958 |  | 0.0000 |
| VASP | r2scan+rvv10 (spin, 4f in the core) | 500 | Er4 | 30.811 | 80 | −134.62524 |  | 0.0005 |
| VASP | r2scan+rvv10 (spin, 4f in the core) | 500 | Er2 | 30.811 | 64 | −67.36927 |  | 0.0000 |
| VASP | r2scan+rvv10 (spin, 4f in the core) | 500 | Er4 | 30.811 | 58 | −134.71441 |  | 0.0473 |
| VASP | r2scan+rvv10 (spin, 4f in the core) | 500 | Er2 | 30.811 | 80 | −67.36655 |  | 0.0000 |
| VASP | r2scan+rvv10 (spin, 4f in the core) | 500 | Er4 | 30.811 | 80 | −134.62550 |  | 0.0006 |
| VASP | r2scan+rvv10 (spin, 4f in the core) | 600 | Er2 | 30.811 | 162 | −67.36875 | −0.065 | 0.0000 |
